# Excerpts of the DFT runs: K3CrB2O6

Calculated with VASP (r²SCAN+rVV10).

The nominal charges in K3CrB2O6 are K +1, Cr +3, B +3 and O -2.

VASP, the last line of OSZICAR for every state that had DFT:
polymorph S2, state S1, 24 atoms: 1 F= -.23778843E+03 E0= -.23778843E+03  d E =-.362639E-12  mag=     6.0003
    E0 / atoms = -237.78843 / 24 = -9.90785 eV
polymorph S2, state S2, 24 atoms: 1 F= -.23775942E+03 E0= -.23775942E+03  d E =-.512556E-21  mag=     6.0003
    E0 / atoms = -237.75942 / 24 = -9.90664 eV
polymorph S4, state S4, 24 atoms: 1 F= -.23759196E+03 E0= -.23759196E+03  d E =-.251440E-16  mag=     6.0001
    E0 / atoms = -237.59196 / 24 = -9.89967 eV
polymorph S5, state S5, 48 atoms: 1 F= -.47502797E+03 E0= -.47502797E+03  d E =-.435693E-12  mag=    11.9996
    E0 / atoms = -475.02797 / 48 = -9.89642 eV
polymorph S6, state S6, 24 atoms: 1 F= -.23749768E+03 E0= -.23749768E+03  d E =-.423567E-13  mag=     5.9996
    E0 / atoms = -237.49768 / 24 = -9.89574 eV
polymorph S9, state S9, 48 atoms: 1 F= -.47472556E+03 E0= -.47472556E+03  d E =-.651089E-39  mag=    11.9999
    E0 / atoms = -474.72556 / 48 = -9.89012 eV
polymorph S41, state S41, 24 atoms: 1 F= -.23729022E+03 E0= -.23729022E+03  d E =-.346106E-56  mag=     6.0000
    E0 / atoms = -237.29022 / 24 = -9.88709 eV
polymorph S63, state S63, 24 atoms: 1 F= -.23698811E+03 E0= -.23698811E+03  d E =-.310627E-21  mag=     6.0002
    E0 / atoms = -236.98811 / 24 = -9.87450 eV

VASP's OSZICAR for state S2:
       N       E                     dE             d eps       ncg     rms          rms(c)
DAV:   1     0.375935962983E+04    0.37594E+04   -0.74809E+04 14560   0.181E+03
DAV:   2     0.499764269019E+03   -0.32596E+04   -0.31258E+04 22416   0.980E+02
DAV:   3    -0.231042589454E+03   -0.73081E+03   -0.69033E+03 26872   0.456E+02
DAV:   4    -0.328908790206E+03   -0.97866E+02   -0.95337E+02 26880   0.176E+02
DAV:   5    -0.337817144564E+03   -0.89084E+01   -0.85736E+01 26880   0.680E+01
DAV:   6    -0.339167398663E+03   -0.13503E+01   -0.12936E+01 26872   0.203E+01    0.568E+01
DAV:   7    -0.238544689152E+03    0.10062E+03   -0.22261E+02 25432   0.833E+01    0.252E+01
DAV:   8    -0.239222107874E+03   -0.67742E+00   -0.16412E+01 25672   0.336E+01    0.186E+01
DAV:   9    -0.237704731695E+03    0.15174E+01   -0.88703E+00 25176   0.227E+01    0.108E+01
DAV:  10    -0.237682445717E+03    0.22286E-01   -0.17584E+00 25496   0.702E+00    0.585E+00
DAV:  11    -0.237713519047E+03   -0.31073E-01   -0.28510E-01 25320   0.428E+00    0.242E+00
DAV:  12    -0.237751930629E+03   -0.38412E-01   -0.53479E-02 26080   0.265E+00    0.918E-01
DAV:  13    -0.237753515064E+03   -0.15844E-02   -0.15572E-02 24888   0.109E+00    0.690E-01
DAV:  14    -0.237759419828E+03   -0.59048E-02   -0.11678E-02 23784   0.725E-01    0.262E-01
DAV:  15    -0.237759331006E+03    0.88822E-04   -0.25599E-03 24624   0.530E-01    0.774E-02
DAV:  16    -0.237759370692E+03   -0.39687E-04   -0.45242E-04 26208   0.170E-01    0.528E-02
DAV:  17    -0.237759404536E+03   -0.33844E-04   -0.95566E-05 21792   0.751E-02    0.354E-02
DAV:  18    -0.237759420264E+03   -0.15728E-04   -0.30019E-05 14568   0.489E-02    0.103E-02
DAV:  19    -0.237759423506E+03   -0.32419E-05   -0.89536E-06 11752   0.469E-02
   1 F= -.23775942E+03 E0= -.23775942E+03  d E =-.512556E-21  mag=     6.0003

VASP's OUTCAR for state S2, positions and forces, with the atoms in the order B B B B O O O O O O O O O O O O K K K K K K Cr Cr:
 POSITION                                       TOTAL-FORCE (eV/Angst)
 -----------------------------------------------------------------------------------
      2.67204     -0.18660      5.93501        -0.002362     -0.003302      0.001683
      7.14300     -8.51795      2.86573        -0.002362      0.003302      0.001683
      1.95644     -4.36972      2.66692        -0.002647      0.007208     -0.008218
      3.49203     -4.33484      5.73975        -0.002647     -0.007208     -0.008218
      2.18353     -7.62859      3.09829        -0.017894     -0.018080     -0.016847
      6.56443     -5.60945      0.05540         0.006745      0.006253      0.002944
      2.09347     -3.09511      3.12469         0.006745     -0.006253      0.002944
      0.64794     -1.07597      0.02546        -0.017894      0.018080     -0.016847
      0.84189     -5.16553      2.89303         0.004073      0.008513     -0.001980
      6.20283     -7.98399      1.99090         0.010686     -0.002397      0.023826
      2.37749     -3.53903      5.96586         0.004073     -0.008513     -0.001980
      1.73187     -0.72057      5.06018         0.010686      0.002397      0.023826
      2.87499     -4.98891      1.82610        -0.001798      0.001453      0.000046
      2.58623     -7.62887      0.29147        -0.002264     -0.014071     -0.003639
      4.41059     -3.71565      4.89893        -0.001798     -0.001453      0.000046
      4.12182     -1.07569      3.36430        -0.002264      0.014071     -0.003639
      1.01480     -0.73908      2.58131        -0.000509      0.010754      0.002928
      0.63070     -5.35733      5.50174         0.001261     -0.005616     -0.004861
      4.50458     -6.39018      3.47084        -0.000748      0.008263     -0.007146
      2.55039     -7.96548      5.65414        -0.000509     -0.010754      0.002928
      5.10166     -3.34723      2.43245         0.001261      0.005616     -0.004861
      2.96898     -2.31438      0.39801        -0.000748     -0.008263     -0.007146
      3.06404     -2.20371      4.67317         0.005455     -0.008223      0.011265
      1.52844     -6.50085      1.60034         0.005455      0.008223      0.011265
 -----------------------------------------------------------------------------------
    total drift:                                0.005537     -0.000077      0.011788
